# Ordering by a cluster expansion and Monte Carlo: Sr6Ti3Ge2RuO18

DFT here is VASP in r²SCAN+rVV10.

## The cells

The lattice of Sr6Ti3Ge2RuO18 (F1), in its primitive cell (Å, degrees and fractional coordinates), with the shared sites' fillings Ti 0.5, Ge 0.333, Ru 0.167
Pm-3m; a 3.857, b 3.857, c 3.857, α 90.0, β 90.0, γ 90.0
O 0.500 0.500 0.000
O 0.000 0.500 0.500
O 0.500 0.000 0.500
Ti/Ge/Ru 0.500 0.500 0.500
Sr 0.000 0.000 0.000

The last line of VASP's OSZICAR on the fine mesh, in eV for the primitive cell
F1-1, 60 atoms: 1 F= -.81404532E+03 E0= -.81404532E+03  d E =-.559125E-11  mag=     3.9999
S12, 60 atoms: 1 F= -.81404341E+03 E0= -.81404341E+03  d E =-.859305E-10  mag=     4.0001
O10, 30 atoms: 1 F= -.40683958E+03 E0= -.40682256E+03  d E =-.340227E-01  mag=     2.0000
O12, 30 atoms: 1 F= -.40679374E+03 E0= -.40678368E+03  d E =-.201069E-01  mag=     2.0000
O14, 30 atoms: 1 F= -.40675912E+03 E0= -.40674970E+03  d E =-.188392E-01  mag=     2.0000
O16, 30 atoms: 1 F= -.40669494E+03 E0= -.40669494E+03  d E =-.628409E-15  mag=     2.0002
F1-SQS, 60 atoms: 1 F= -.81333396E+03 E0= -.81333396E+03  d E =-.132501E-10  mag=     4.0007

Orderings in DFT, in meV per atom from the lowest. Those without an earlier name are named O with their rank
| Ordering | Atoms | Space group | Volume (Å³/atom) | Gap in r²SCAN+rVV10 (eV) | DFT | Predicted with it left out |
| --- | --- | --- | --- | --- | --- | --- |
| F1-2 | 60 | Cc | 11.56 | 0.441 | 0.00 | 1.36 |
| F1-1 | 60 | P1 | 11.56 | 0.304 | 0.06 | 0.70 |
| S12 | 60 | Cm | 11.56 | 0.244 | 0.10 | 0.99 |
| F1-1, relaxed again | 60 | P1 | 11.56 | 0.290 | 0.18 | 0.68 |
| F1-3 | 60 | P-1 | 11.57 | 0.431 | 0.55 | 1.28 |
| S19 | 60 | Cm | 11.58 | 0.249 | 1.36 | 1.48 |
| S8 | 30 | C2/m | 11.55 | 0.000 | 1.57 | 0.74 |
| S110 | 60 | Cm | 11.57 | 0.168 | 4.32 | 6.21 |
| F1-15 | 60 | P1 | 11.57 | 0.392 | 6.41 | 7.69 |
| O10 | 30 | P4/m | 11.56 | 0.000 | 6.73 | 3.56 |
| F1-6 | 60 | P1 | 11.58 | 0.260 | 7.84 | 7.43 |
| O12 | 30 | P1 | 11.56 | 0.000 | 8.03 | 7.90 |
| S259 | 60 | P-1 | 11.57 | 0.164 | 8.33 | 7.21 |
| O14 | 30 | Cmmm | 11.58 | 0.000 | 9.16 | 6.57 |
| O15 | 60 | P1 | 11.57 | 0.272 | 9.28 | 8.49 |
| O16 | 30 | C2/m | 11.60 | 0.336 | 10.99 | 11.24 |
| S545 | 60 | Cm | 11.58 | 0.244 | 11.01 | 9.77 |
| F1-SQS | 60 | P1 | 11.58 | 0.462 | 11.92 | 13.95 |
| O19 | 60 | Cm | 11.57 | 0.322 | 12.99 | 13.76 |
| F1-156 | 60 | P1 | 11.59 | 0.436 | 13.35 | 13.40 |
| O21 | 60 | P1 | 11.59 | 0.244 | 13.86 | 13.36 |

## The lowest new orderings as DFT relaxed them

O10: a 5.457, b 5.457, c 11.648, α 90.0, β 90.0, γ 90.0
O 0.242 0.751 0.502
O 0.000 0.000 0.668
O 0.249 0.242 0.502
Ge 0.000 0.000 0.502
Sr 0.500 0.000 0.668
O 0.758 0.249 0.502
O 0.500 0.500 0.668
O 0.751 0.758 0.502
Ti 0.500 0.500 0.502
Sr 0.000 0.500 0.668
O 0.268 0.772 0.168
O 0.000 0.000 0.339
O 0.228 0.268 0.168
Ti 0.000 0.000 0.168
Sr 0.500 0.000 0.338
O 0.732 0.228 0.168
O 0.500 0.500 0.337
O 0.772 0.732 0.168
Ru 0.500 0.500 0.168
Sr 0.000 0.500 0.338
O 0.245 0.753 0.833
O 0.000 0.000 0.996
O 0.247 0.245 0.833
Ge 0.000 0.000 0.832
Sr 0.500 0.000 0.998
O 0.755 0.247 0.833
O 0.500 0.500 0.999
O 0.753 0.755 0.833
Ti 0.500 0.500 0.833
Sr 0.000 0.500 0.998
Energy 6.73 meV per atom.

O12: a 5.463, b 5.464, c 13.418, α 90.0, β 90.0, γ 120.0
O 0.162 0.835 0.169
O 0.993 0.494 0.000
O 0.493 0.998 0.997
Ru 0.330 0.666 0.084
Sr 0.997 0.999 1.000
O 0.497 0.500 0.500
O 0.335 0.165 0.338
O 0.823 0.657 0.336
Ge 0.664 0.333 0.419
Sr 0.330 0.666 0.338
O 0.827 0.169 0.338
O 0.669 0.839 0.169
O 0.166 0.332 0.171
Ti 0.997 1.000 0.254
Sr 0.664 0.333 0.170
O 0.167 0.829 0.663
O 0.999 0.504 0.499
O 0.501 0.001 0.501
Ge 0.330 0.666 0.582
Sr 0.997 0.999 0.500
O 0.497 0.498 0.999
O 0.331 0.170 0.830
O 0.835 0.670 0.832
Ti 0.664 0.333 0.915
Sr 0.330 0.666 0.830
O 0.831 0.166 0.831
O 0.655 0.826 0.664
O 0.164 0.338 0.662
Ti 0.997 1.000 0.747
Sr 0.664 0.333 0.663
Energy 8.03 meV per atom.

O14: a 5.464, b 7.725, c 8.669, α 90.0, β 71.6, γ 90.0
O 0.167 0.250 0.500
O 0.667 0.250 0.500
O 0.835 0.994 0.665
Ti 0.834 0.250 0.666
Sr 0.999 0.996 0.336
O 0.167 0.750 0.500
O 0.667 0.750 0.500
O 0.835 0.506 0.664
Ge 0.834 0.750 0.666
Sr 0.999 0.505 0.336
O 0.503 0.250 0.831
O 0.000 0.250 0.831
O 0.168 0.997 0.000
Ru 0.167 0.250 0.000
Sr 0.336 0.996 0.664
O 0.831 0.250 0.169
O 0.334 0.250 0.169
O 0.499 0.994 0.335
Ti 0.500 0.250 0.334
Sr 0.667 0.998 0.000
O 0.507 0.750 0.830
O 0.998 0.750 0.830
O 0.167 0.504 0.000
Ti 0.167 0.750 0.000
Sr 0.336 0.505 0.664
O 0.828 0.750 0.170
O 0.337 0.750 0.170
O 0.500 0.506 0.336
Ge 0.501 0.750 0.334
Sr 0.667 0.503 0.000
Energy 9.16 meV per atom.

O16: a 6.704, b 6.704, c 8.645, α 104.9, β 104.9, γ 70.6
O 0.755 0.245 0.500
O 0.412 0.412 0.669
O 0.666 0.666 0.669
Ru 0.500 0.500 0.500
Sr 0.834 0.332 0.834
O 0.245 0.755 0.500
O 0.912 0.912 0.670
O 0.165 0.165 0.670
Ti 0.000 0.000 0.500
Sr 0.332 0.834 0.834
O 0.924 0.412 0.165
O 0.588 0.588 0.331
O 0.835 0.835 0.330
Ti 0.668 0.668 0.166
Sr 0.000 0.500 0.500
O 0.412 0.924 0.165
O 0.088 0.088 0.330
O 0.334 0.334 0.331
Ge 0.164 0.164 0.164
Sr 0.500 0.000 0.500
O 0.076 0.588 0.835
O 0.752 0.752 0.995
O 0.000 0.000 0.000
Ge 0.836 0.836 0.836
Sr 0.166 0.668 0.166
O 0.588 0.076 0.835
O 0.248 0.248 0.005
O 0.500 0.500 0.000
Ti 0.332 0.332 0.834
Sr 0.668 0.166 0.166
Energy 10.99 meV per atom.

## Every temperature

Canonical Monte Carlo (mchammer), cooling 16 boxes of 12×12×12 cells with 1728 shared sites, for about 126 kept sweeps at each temperature. Energies are from the lowest ordering in DFT, and ± is the standard error over the boxes. Vibrations are left out. The random limit has 13.41 meV per atom (± 0.54 over refits, in its height over the lowest ordering's fitted energy), and an entropy of 0.2023 k per atom, from which the rest is integrated. Its error grows on cooling, and can take it below zero
| T (K) | Energy (meV/atom) | Heat capacity (k per shared site) | Entropy (k/atom) | Free energy (meV/atom) |
| --- | --- | --- | --- | --- |
| 40000 | 13.01 ± 0.01 | 0.000 ± 0.000 | 0.2022 | −684.04 |
| 16000 | 12.81 ± 0.01 | 0.001 ± 0.000 | 0.2021 | −265.87 |
| 9000 | 12.54 ± 0.00 | 0.004 ± 0.000 | 0.2018 | −144.01 |
| 6000 | 12.21 ± 0.01 | 0.008 ± 0.000 | 0.2013 | −91.88 |
| 4000 | 11.76 ± 0.01 | 0.020 ± 0.001 | 0.2002 | −57.26 |
| 3000 | 11.28 ± 0.01 | 0.041 ± 0.001 | 0.1986 | −40.06 |
| 2400 | 10.77 ± 0.01 | 0.065 ± 0.003 | 0.1964 | −29.85 |
| 2000 | 10.23 ± 0.01 | 0.096 ± 0.004 | 0.1935 | −23.12 |
| 1700 | 9.60 ± 0.01 | 0.144 ± 0.004 | 0.1896 | −18.17 |
| 1450 | 8.82 ± 0.01 | 0.221 ± 0.006 | 0.1837 | −14.14 |
| 1342 | 8.34 ± 0.01 | 0.305 ± 0.007 | 0.1797 | −12.45 |
| 1290 | 8.01 ± 0.01 | 0.352 ± 0.012 | 0.1768 | −11.65 |
| 1239 | 7.67 ± 0.01 | 0.434 ± 0.015 | 0.1738 | −10.88 |
| 1200 | 7.33 ± 0.01 | 0.504 ± 0.020 | 0.1705 | −10.30 |
| 1136 | 6.60 ± 0.02 | 0.791 ± 0.040 | 0.1633 | −9.38 |
| 1084 | 5.70 ± 0.04 | 1.372 ± 0.094 | 0.1539 | −8.67 |
| 1050 | 4.52 ± 0.04 | 1.904 ± 0.118 | 0.1409 | −8.24 |
| 981 | 2.70 ± 0.03 | 1.159 ± 0.032 | 0.1202 | −7.46 |
| 929 | 1.72 ± 0.02 | 0.891 ± 0.031 | 0.1083 | −6.94 |
| 900 | 1.30 ± 0.02 | 0.811 ± 0.038 | 0.1030 | −6.68 |
| 877 | 0.97 ± 0.01 | 0.695 ± 0.029 | 0.0985 | −6.48 |
| 826 | 0.40 ± 0.01 | 0.563 ± 0.024 | 0.0908 | −6.06 |
| 780 | −0.02 ± 0.01 | 0.445 ± 0.018 | 0.0847 | −5.72 |
| 680 | −0.63 ± 0.01 | 0.248 ± 0.017 | 0.0750 | −5.03 |
| 600 | −0.96 ± 0.01 | 0.216 ± 0.015 | 0.0690 | −4.53 |
| 520 | −1.23 ± 0.01 | 0.163 ± 0.012 | 0.0634 | −4.07 |
| 450 | −1.42 ± 0.01 | 0.135 ± 0.009 | 0.0589 | −3.70 |
| 390 | −1.56 ± 0.01 | 0.106 ± 0.009 | 0.0550 | −3.40 |
| 340 | −1.68 ± 0.00 | 0.099 ± 0.008 | 0.0510 | −3.18 |
| 300 | −1.75 ± 0.01 | 0.107 ± 0.012 | 0.0483 | −3.00 |
| 260 | −1.83 ± 0.00 | 0.082 ± 0.010 | 0.0452 | −2.84 |
| 225 | −1.89 ± 0.00 | 0.064 ± 0.005 | 0.0425 | −2.71 |
| 195 | −1.93 ± 0.00 | 0.058 ± 0.006 | 0.0403 | −2.60 |
| 170 | −1.96 ± 0.00 | 0.042 ± 0.005 | 0.0381 | −2.52 |
| 145 | −1.99 ± 0.00 | 0.035 ± 0.003 | 0.0360 | −2.44 |
| 125 | −2.01 ± 0.00 | 0.035 ± 0.005 | 0.0345 | −2.38 |
| 105 | −2.03 ± 0.00 | 0.034 ± 0.005 | 0.0322 | −2.32 |
| 90 | −2.04 ± 0.00 | 0.030 ± 0.002 | 0.0304 | −2.28 |
| 75 | −2.06 ± 0.00 | 0.024 ± 0.002 | 0.0287 | −2.24 |
| 62 | −2.06 ± 0.00 | 0.029 ± 0.004 | 0.0271 | −2.21 |
| 50 | −2.07 ± 0.00 | 0.023 ± 0.003 | 0.0253 | −2.18 |
| 40 | −2.08 ± 0.00 | 0.027 ± 0.004 | 0.0234 | −2.16 |

Order of Ti/Ge/Ru in those boxes. α is the Warren–Cowley parameter of a shell, with its number of neighbours: negative where unlike neighbours are commoner than by chance. The strongest wave's share of the occupations' variance, and the correlation beyond a quarter of the box along each axis (a root mean square), are near 0 without long-range order
| T (K) | α at 3.86 Å (6) | α at 5.46 Å (12) | α at 6.68 Å (8) | α at 7.71 Å (6) | α at 8.63 Å (24) | Strongest wave | Far along a | Far along b | Far along c |
| --- | --- | --- | --- | --- | --- | --- | --- | --- | --- |
| 40000 | −0.003 | 0.000 | −0.002 | 0.000 | −0.001 | 0.006 | 0.02 | 0.02 | 0.02 |
| 16000 | −0.008 | −0.001 | 0.000 | −0.003 | −0.001 | 0.006 | 0.02 | 0.02 | 0.02 |
| 9000 | −0.013 | 0.001 | 0.000 | 0.000 | −0.001 | 0.006 | 0.02 | 0.02 | 0.02 |
| 6000 | −0.019 | 0.004 | −0.001 | 0.000 | 0.000 | 0.006 | 0.02 | 0.02 | 0.02 |
| 4000 | −0.028 | 0.008 | −0.001 | 0.000 | −0.001 | 0.007 | 0.02 | 0.02 | 0.02 |
| 3000 | −0.035 | 0.015 | −0.002 | 0.003 | −0.001 | 0.007 | 0.02 | 0.02 | 0.02 |
| 2400 | −0.045 | 0.024 | −0.003 | 0.005 | −0.001 | 0.007 | 0.02 | 0.02 | 0.02 |
| 2000 | −0.055 | 0.034 | −0.006 | 0.011 | −0.003 | 0.008 | 0.02 | 0.02 | 0.02 |
| 1700 | −0.066 | 0.052 | −0.010 | 0.019 | −0.005 | 0.009 | 0.02 | 0.02 | 0.02 |
| 1450 | −0.080 | 0.075 | −0.016 | 0.033 | −0.009 | 0.012 | 0.02 | 0.02 | 0.02 |
| 1342 | −0.087 | 0.092 | −0.021 | 0.044 | −0.014 | 0.014 | 0.02 | 0.02 | 0.02 |
| 1290 | −0.092 | 0.105 | −0.024 | 0.053 | −0.016 | 0.015 | 0.02 | 0.02 | 0.02 |
| 1239 | −0.098 | 0.119 | −0.030 | 0.063 | −0.019 | 0.017 | 0.03 | 0.03 | 0.03 |
| 1200 | −0.103 | 0.134 | −0.034 | 0.075 | −0.023 | 0.020 | 0.03 | 0.03 | 0.03 |
| 1136 | −0.112 | 0.168 | −0.044 | 0.105 | −0.032 | 0.029 | 0.04 | 0.04 | 0.04 |
| 1084 | −0.136 | 0.220 | −0.075 | 0.156 | −0.065 | 0.061 | 0.07 | 0.07 | 0.07 |
| 1050 | −0.175 | 0.296 | −0.131 | 0.239 | −0.128 | 0.135 | 0.14 | 0.14 | 0.14 |
| 981 | −0.235 | 0.412 | −0.216 | 0.363 | −0.221 | 0.250 | 0.25 | 0.26 | 0.26 |
| 929 | −0.265 | 0.474 | −0.257 | 0.427 | −0.265 | 0.304 | 0.31 | 0.31 | 0.31 |
| 900 | −0.277 | 0.500 | −0.274 | 0.454 | −0.283 | 0.326 | 0.33 | 0.34 | 0.33 |
| 877 | −0.287 | 0.522 | −0.288 | 0.476 | −0.297 | 0.343 | 0.35 | 0.35 | 0.35 |
| 826 | −0.300 | 0.557 | −0.307 | 0.511 | −0.317 | 0.368 | 0.38 | 0.38 | 0.37 |
| 780 | −0.307 | 0.582 | −0.317 | 0.536 | −0.329 | 0.384 | 0.40 | 0.40 | 0.39 |
| 680 | −0.311 | 0.621 | −0.328 | 0.572 | −0.342 | 0.406 | 0.43 | 0.41 | 0.42 |
| 600 | −0.305 | 0.640 | −0.326 | 0.590 | −0.341 | 0.411 | 0.44 | 0.42 | 0.42 |
| 520 | −0.293 | 0.657 | −0.317 | 0.602 | −0.334 | 0.412 | 0.44 | 0.42 | 0.42 |
| 450 | −0.279 | 0.669 | −0.305 | 0.610 | −0.324 | 0.408 | 0.43 | 0.42 | 0.42 |
| 390 | −0.266 | 0.677 | −0.294 | 0.613 | −0.315 | 0.406 | 0.42 | 0.42 | 0.41 |
| 340 | −0.252 | 0.684 | −0.281 | 0.617 | −0.303 | 0.400 | 0.42 | 0.41 | 0.41 |
| 300 | −0.242 | 0.688 | −0.273 | 0.616 | −0.297 | 0.396 | 0.41 | 0.41 | 0.41 |
| 260 | −0.232 | 0.692 | −0.264 | 0.617 | −0.289 | 0.392 | 0.41 | 0.40 | 0.41 |
| 225 | −0.223 | 0.696 | −0.256 | 0.617 | −0.282 | 0.388 | 0.41 | 0.39 | 0.41 |
| 195 | −0.217 | 0.698 | −0.250 | 0.616 | −0.277 | 0.384 | 0.40 | 0.39 | 0.41 |
| 170 | −0.211 | 0.700 | −0.245 | 0.616 | −0.273 | 0.382 | 0.40 | 0.39 | 0.41 |
| 145 | −0.207 | 0.702 | −0.242 | 0.614 | −0.269 | 0.378 | 0.39 | 0.39 | 0.41 |
| 125 | −0.205 | 0.703 | −0.239 | 0.613 | −0.267 | 0.376 | 0.39 | 0.39 | 0.40 |
| 105 | −0.201 | 0.705 | −0.237 | 0.613 | −0.264 | 0.372 | 0.39 | 0.38 | 0.40 |
| 90 | −0.200 | 0.706 | −0.234 | 0.611 | −0.261 | 0.370 | 0.39 | 0.38 | 0.40 |
| 75 | −0.199 | 0.707 | −0.233 | 0.609 | −0.260 | 0.367 | 0.38 | 0.38 | 0.40 |
| 62 | −0.198 | 0.708 | −0.232 | 0.609 | −0.258 | 0.366 | 0.38 | 0.38 | 0.40 |
| 50 | −0.198 | 0.710 | −0.232 | 0.606 | −0.258 | 0.365 | 0.38 | 0.38 | 0.40 |
| 40 | −0.197 | 0.711 | −0.232 | 0.605 | −0.257 | 0.364 | 0.38 | 0.38 | 0.40 |

The three sizes side by side, as 6×6×6 / 6×12×12 / 12×12×12 cells, with about 2667 / 432 / 126 kept sweeps at each temperature. A larger box whose energy stays above a smaller one's may have fallen out of equilibrium, and its entropy is then too high
| T (K) | Energy (meV/atom) | Heat capacity (k per shared site) | Strongest wave of Ti/Ge/Ru |
| --- | --- | --- | --- |
| 40000 | 13.00 / 13.00 / 13.01 | 0.00 / 0.00 / 0.00 | 0.04 / 0.01 / 0.01 |
| 16000 | 12.80 / 12.82 / 12.81 | 0.00 / 0.00 / 0.00 | 0.04 / 0.01 / 0.01 |
| 9000 | 12.54 / 12.53 / 12.54 | 0.00 / 0.00 / 0.00 | 0.04 / 0.01 / 0.01 |
| 6000 | 12.23 / 12.22 / 12.21 | 0.01 / 0.01 / 0.01 | 0.04 / 0.01 / 0.01 |
| 4000 | 11.79 / 11.77 / 11.76 | 0.02 / 0.02 / 0.02 | 0.04 / 0.01 / 0.01 |
| 3000 | 11.30 / 11.28 / 11.28 | 0.04 / 0.04 / 0.04 | 0.04 / 0.01 / 0.01 |
| 2400 | 10.81 / 10.77 / 10.77 | 0.06 / 0.06 / 0.07 | 0.04 / 0.01 / 0.01 |
| 2000 | 10.29 / 10.23 / 10.23 | 0.10 / 0.09 / 0.10 | 0.04 / 0.01 / 0.01 |
| 1700 | 9.70 / 9.63 / 9.60 | 0.14 / 0.15 / 0.14 | 0.05 / 0.02 / 0.01 |
| 1450 | 8.95 / 8.84 / 8.82 | 0.22 / 0.23 / 0.22 | 0.05 / 0.02 / 0.01 |
| 1342 | 8.49 / 8.36 / 8.34 | 0.28 / 0.30 / 0.30 | 0.06 / 0.02 / 0.01 |
| 1290 | 8.20 / 8.02 / 8.01 | 0.34 / 0.36 / 0.35 | 0.07 / 0.03 / 0.02 |
| 1239 | 7.89 / 7.70 / 7.67 | 0.42 / 0.45 / 0.43 | 0.07 / 0.03 / 0.02 |
| 1200 | 7.60 / 7.35 / 7.33 | 0.49 / 0.55 / 0.50 | 0.08 / 0.03 / 0.02 |
| 1136 | 6.95 / 6.58 / 6.60 | 0.71 / 0.88 / 0.79 | 0.10 / 0.05 / 0.03 |
| 1084 | 6.18 / 5.56 / 5.70 | 0.99 / 1.45 / 1.37 | 0.14 / 0.09 / 0.06 |
| 1050 | 5.48 / 4.52 / 4.52 | 1.15 / 1.70 / 1.90 | 0.18 / 0.14 / 0.13 |
| 981 | 4.03 / 2.74 / 2.70 | 1.21 / 1.24 / 1.16 | 0.27 / 0.24 / 0.25 |
| 929 | 3.07 / 1.69 / 1.72 | 1.01 / 0.98 / 0.89 | 0.33 / 0.30 / 0.30 |
| 900 | 2.58 / 1.27 / 1.30 | 0.85 / 0.84 / 0.81 | 0.36 / 0.32 / 0.33 |
| 877 | 2.21 / 0.93 / 0.97 | 0.80 / 0.71 / 0.69 | 0.38 / 0.34 / 0.34 |
| 826 | 1.63 / 0.37 / 0.40 | 0.63 / 0.55 / 0.56 | 0.41 / 0.36 / 0.37 |
| 780 | 1.14 / −0.03 / −0.02 | 0.54 / 0.47 / 0.44 | 0.43 / 0.38 / 0.38 |
| 680 | 0.44 / −0.65 / −0.63 | 0.34 / 0.26 / 0.25 | 0.46 / 0.40 / 0.41 |
| 600 | 0.03 / −0.97 / −0.96 | 0.24 / 0.21 / 0.22 | 0.47 / 0.41 / 0.41 |
| 520 | −0.26 / −1.22 / −1.23 | 0.20 / 0.17 / 0.16 | 0.48 / 0.41 / 0.41 |
| 450 | −0.51 / −1.40 / −1.42 | 0.17 / 0.14 / 0.14 | 0.48 / 0.41 / 0.41 |
| 390 | −0.69 / −1.54 / −1.56 | 0.16 / 0.13 / 0.11 | 0.47 / 0.40 / 0.41 |
| 340 | −0.82 / −1.66 / −1.68 | 0.15 / 0.11 / 0.10 | 0.47 / 0.40 / 0.40 |
| 300 | −0.92 / −1.73 / −1.75 | 0.14 / 0.11 / 0.11 | 0.46 / 0.40 / 0.40 |
| 260 | −1.03 / −1.80 / −1.83 | 0.12 / 0.09 / 0.08 | 0.46 / 0.39 / 0.39 |
| 225 | −1.09 / −1.86 / −1.89 | 0.12 / 0.09 / 0.06 | 0.45 / 0.39 / 0.39 |
| 195 | −1.15 / −1.90 / −1.93 | 0.10 / 0.07 / 0.06 | 0.44 / 0.38 / 0.38 |
| 170 | −1.21 / −1.94 / −1.96 | 0.11 / 0.06 / 0.04 | 0.44 / 0.38 / 0.38 |
| 145 | −1.25 / −1.97 / −1.99 | 0.09 / 0.07 / 0.03 | 0.43 / 0.38 / 0.38 |
| 125 | −1.29 / −1.99 / −2.01 | 0.07 / 0.06 / 0.03 | 0.42 / 0.37 / 0.38 |
| 105 | −1.31 / −2.02 / −2.03 | 0.07 / 0.05 / 0.03 | 0.42 / 0.37 / 0.37 |
| 90 | −1.33 / −2.04 / −2.04 | 0.05 / 0.04 / 0.03 | 0.42 / 0.37 / 0.37 |
| 75 | −1.34 / −2.05 / −2.06 | 0.04 / 0.05 / 0.02 | 0.42 / 0.37 / 0.37 |
| 62 | −1.35 / −2.07 / −2.06 | 0.04 / 0.03 / 0.03 | 0.42 / 0.36 / 0.37 |
| 50 | −1.35 / −2.08 / −2.07 | 0.03 / 0.02 / 0.02 | 0.42 / 0.36 / 0.37 |
| 40 | −1.36 / −2.08 / −2.08 | 0.02 / 0.02 / 0.03 | 0.42 / 0.36 / 0.36 |
